# Thermodynamic integration for S1: Ba4SnW3O14

Its self-consistent runs, the preliminary ones and those for corrections included. Energies and band edges depend on the cutoff and k-points, and different programs and functionals share no zero
| Program | Functional | Cutoff (eV) | Cell | Å³/atom | k-points | Energy (eV) | Pressure (GPa) | Largest force (eV/Å) |
| --- | --- | --- | --- | --- | --- | --- | --- | --- |
| VASP | r2scan+rvv10 | 600 | Ba4Sn1W3O14 | 15.258 | 12 | −434.78402 | −0.066 | 0.0383 |
| VASP | r2scan+rvv10 | 600 | Ba4Sn1W3O14 | 19.927 | 8 | −426.23787 | 0.404 | 6.4461 |
| VASP | r2scan+rvv10 | 600 | Ba8Sn2W6O28 | 21.144 | 5 | −851.28159 | −1.938 | 7.9158 |
| VASP | r2scan+rvv10 | 600 | Ba8Sn2W6O28 | 25.058 | 6 | −842.57064 | −0.849 | 8.8191 |
| VASP | r2scan+rvv10 | 600 | Ba8Sn2W6O28 | 15.994 | 4 | −866.53226 | −1.470 | 4.4981 |
| VASP | r2scan+rvv10 | 600 | Ba4Sn1W3O14 | 29.243 | 8 | −417.62399 | −4.023 | 7.3202 |
| VASP | r2scan+rvv10 | 600 | Ba8Sn2W6O28 | 22.611 | 5 | −845.27565 | −0.851 | 7.6550 |
| VASP | r2scan+rvv10 | 600 | Ba8Sn2W6O28 | 20.401 | 6 | −852.77284 | −1.616 | 7.4270 |
| VASP | r2scan+rvv10 | 600 | Ba8Sn2W6O28 | 16.403 | 4 | −861.52166 | 0.706 | 5.1513 |
| VASP | r2scan+rvv10 | 600 | Ba4Sn1W3O14 | 22.023 | 8 | −422.66098 | −5.563 | 12.9964 |
| VASP | r2scan+rvv10 | 600 | Ba8Sn2W6O28 | 16.261 | 5 | −862.49090 | −4.313 | 6.0851 |
| VASP | r2scan+rvv10 | 600 | Ba8Sn2W6O28 | 16.183 | 6 | −865.30981 | 0.181 | 5.3633 |
| VASP | r2scan+rvv10 | 600 | Ba8Sn2W6O28 | 15.504 | 4 | −864.09278 | 2.667 | 5.2836 |
| VASP | r2scan+rvv10 | 600 | Ba4Sn1W3O14 | 20.209 | 8 | −426.68102 | 1.969 | 10.7770 |
